# Carrier masses: K7Na7Tl7Ag7Hg8O18, polymorph S17

The nominal charges in K7Na7Tl7Ag7Hg8O18 are K +1, Na +1, Tl +1, Ag +1, Hg +1 and O -2.

Band edges (VASP, r²SCAN without spin–orbit coupling; interpolated by BoltzTraP2)
| State | Share that it stands for at 300 K | k-points | Valence top (eV) | Conduction bottom (eV) | Gap (eV) | Fit's miss at held-out points (meV) |
| --- | --- | --- | --- | --- | --- | --- |
| S17 | 1.00 | 106 | 3.184 | 4.096 | 0.912 | 1.5 |

Effective masses at 300 K and a net doping of 10¹⁷ per cm³, in mₑ (BoltzTraP2; the conductivity mass is the harmonic mean of three perpendicular axes; k and [u v w], a lattice direction within 8°, refer to the cell that was run, which may be oblique and unlike the conventional one, and directions in round brackets are Cartesian in its frame; ± is the largest change with a tenth of the k-points left out)
| State | Carriers | Edge's character in the run that relaxed the cell | Edge at k | Valleys there, with spin | Band's width (eV) | Conductivity mass | Lightest | Heaviest | Density-of-states mass |
| --- | --- | --- | --- | --- | --- | --- | --- | --- | --- |
| S17 | holes | O p 46%, Tl s 14% | (0, 0.5, 0.5) | 2 | 0.38 | 1.83 ± 0.04 | 1.3 along (−0.33, 0.46, 0.82) | 2.6 along [−1 2 −1] | 1.7 |
| S17 | electrons | O p 32%, Hg p 16%, Tl s 14% | (0.104, −0.139, 0.361) | 4 | 0.13 | 2.51 ± 0.12 | 1.7 along [−1 0 2] | 4.1 along [2 −1 1] | 3.2 |

The undoped crystal, with the gap for atoms at rest widened by 0.53 eV, as the dielectric-dependent hybrid of r²SCAN widens it
| State | T (K) | Gap (eV) | N_c (per cm³) | N_v (per cm³) | Carriers of each kind (per cm³) |
| --- | --- | --- | --- | --- | --- |
| S17 | 300 | 1.44 | 1.4×10²⁰ | 5.5×10¹⁹ | 7.4×10⁷ |
| S17 | 600 | 1.44 | 4.8×10²⁰ | 2.1×10²⁰ | 2.9×10¹⁴ |
| S17 | 900 | 1.44 | 8.3×10²⁰ | 3.9×10²⁰ | 5.4×10¹⁶ |

The doped crystal at 300 K with one time between collisions (none for a conductivity mass over 3, and no Hall factor across an axis with such a mass)
| State | Carriers | Hall factor at 10¹⁷, for a field along the lightest, middle and heaviest axes |
| --- | --- | --- |
| S17 | holes | 0.94, 0.86, 0.67 |
| S17 | electrons | none, none, 1.09 |

No mobility from the Boltzmann equation
For holes and electrons: It would need the static permittivity and the elastic constants of this cell from DFT.

Wall time and hardware
VASP, r²SCAN, the density and the bands at 106 k-points, with their fit; 54 atoms; 13355 s on 16 CPUs (AMD EPYC)
BoltzTraP2, four fits of the bands with their transport sums; 54 atoms; 7 s on 4 CPUs (AMD EPYC)
BoltzTraP2, one fit with the sums for the Hall factor; 54 atoms; 4 s on 16 CPUs (AMD EPYC)
